# A search under pressure: Eu3Nb4CrO16

DFT here is VASP in r²SCAN+rVV10.

EuNbO4 at 5 GPa, as DFT relaxed it:
P2/c; a 5.136, b 5.390, c 5.304, α 90.0, β 95.6, γ 90.0
Eu 2e 0.000 0.242 0.750
Nb 2f 0.500 0.704 0.750
O 4g 0.741 0.926 0.906
O 4g 0.733 0.444 0.021
Eu has 8 O at 2.33–2.43 Å; Nb has 6 O at 1.85–2.27 Å.

VASP's OSZICAR for EuNbO4 at 5 GPa, and the stress from its OUTCAR, to which the script adds a correction for the finite basis (the Pulay stress):
       N       E                     dE             d eps       ncg     rms          rms(c)
DAV:   1     0.209453395104E+04    0.20945E+04   -0.53345E+04 12530   0.226E+03
DAV:   2     0.269564537437E+03   -0.18250E+04   -0.16221E+04 14144   0.902E+02
DAV:   3    -0.215663677217E+03   -0.48523E+03   -0.43555E+03 17394   0.381E+02
DAV:   4    -0.273157485435E+03   -0.57494E+02   -0.56240E+02 17360   0.145E+02
DAV:   5    -0.275832908295E+03   -0.26754E+01   -0.26355E+01 20264   0.373E+01
DAV:   6    -0.276026182099E+03   -0.19327E+00   -0.19234E+00 22432   0.781E+00    0.147E+02
DAV:   7    -0.218102718258E+03    0.57923E+02   -0.30421E+01 19096   0.434E+01    0.659E+01
DAV:   8    -0.213732992175E+03    0.43697E+01   -0.28754E+01 21272   0.356E+01    0.719E+01
DAV:   9    -0.214341205816E+03   -0.60821E+00   -0.26840E+00 18982   0.101E+01    0.787E+01
DAV:  10    -0.214390061193E+03   -0.48855E-01   -0.32230E-01 22024   0.441E+00    0.879E+01
DAV:  11    -0.214668664088E+03   -0.27860E+00   -0.30380E+00 19592   0.204E+01    0.158E+02
DAV:  12    -0.214670125617E+03   -0.14615E-02   -0.99434E-01 20632   0.711E+00    0.141E+02
DAV:  13    -0.214566139021E+03    0.10399E+00   -0.62176E-01 18306   0.556E+00    0.551E+01
DAV:  14    -0.214647303929E+03   -0.81165E-01   -0.18038E-01 19384   0.556E+00    0.654E+01
DAV:  15    -0.214658165205E+03   -0.10861E-01   -0.41398E-02 22380   0.132E+00    0.693E+01
DAV:  16    -0.214594232759E+03    0.63932E-01   -0.10454E-01 20072   0.267E+00    0.463E+01
DAV:  17    -0.214563796820E+03    0.30436E-01   -0.82775E-02 21418   0.227E+00    0.253E+01
DAV:  18    -0.214553056332E+03    0.10740E-01   -0.32634E-02 21376   0.175E+00    0.110E+01
DAV:  19    -0.214554359407E+03   -0.13031E-02   -0.15816E-02 20250   0.975E-01    0.120E+01
DAV:  20    -0.214553680652E+03    0.67875E-03   -0.10247E-02 21288   0.914E-01    0.864E+00
DAV:  21    -0.214553270978E+03    0.40967E-03   -0.32883E-03 20882   0.509E-01    0.627E+00
DAV:  22    -0.214550984251E+03    0.22867E-02   -0.34243E-03 20696   0.824E-01    0.148E+00
DAV:  23    -0.214551214216E+03   -0.22996E-03   -0.39246E-03 21440   0.453E-01    0.502E-01
DAV:  24    -0.214551448019E+03   -0.23380E-03   -0.53643E-04 20976   0.205E-01    0.380E-01
DAV:  25    -0.214551364114E+03    0.83905E-04   -0.15904E-04 21312   0.118E-01    0.610E-01
DAV:  26    -0.214551440885E+03   -0.76771E-04   -0.51516E-05 19344   0.626E-02    0.684E-01
DAV:  27    -0.214551866228E+03   -0.42534E-03   -0.70398E-04 18728   0.278E-01    0.511E-01
DAV:  28    -0.214552025298E+03   -0.15907E-03   -0.69988E-04 20008   0.293E-01    0.269E-01
DAV:  29    -0.214552042758E+03   -0.17460E-04   -0.10399E-04 17610   0.703E-02    0.172E-01
DAV:  30    -0.214552044572E+03   -0.18138E-05   -0.57300E-06 10776   0.287E-02
   1 F= -.21455204E+03 E0= -.21455204E+03  d E =-.673512E-49  mag=    12.0001
  in kB      42.98097    43.72285    43.89438     0.00000     0.00000     0.44457
  external pressure =       43.53 kB  Pullay stress =        0.00 kB

NbCrO4 at 5 GPa, as DFT relaxed it:
P2/c; a 4.543, b 5.518, c 4.952, α 90.0, β 91.6, γ 90.0
Nb 2f 0.500 0.181 0.250
Cr 2e 0.000 0.348 0.750
O 4g 0.770 0.389 0.076
O 4g 0.731 0.112 0.581
Nb has 6 O at 1.90–2.11 Å; Cr has 6 O at 1.96–1.97 Å.

VASP's OSZICAR for NbCrO4 at 5 GPa, and the stress from its OUTCAR, to which the script adds a correction for the finite basis (the Pulay stress):
       N       E                     dE             d eps       ncg     rms          rms(c)
DAV:   1     0.204561936696E+04    0.20456E+04   -0.58929E+04 15540   0.224E+03
DAV:   2     0.108755133526E+03   -0.19369E+04   -0.18368E+04 16348   0.116E+03
DAV:   3    -0.212833129568E+03   -0.32159E+03   -0.29655E+03 20832   0.454E+02
DAV:   4    -0.239019822788E+03   -0.26187E+02   -0.25221E+02 20920   0.144E+02
DAV:   5    -0.240594391499E+03   -0.15746E+01   -0.14815E+01 19448   0.274E+01
DAV:   6    -0.240806929389E+03   -0.21254E+00   -0.19773E+00 20904   0.962E+00    0.135E+02
DAV:   7    -0.169968381212E+03    0.70839E+02   -0.42738E+01 18584   0.925E+01    0.468E+01
DAV:   8    -0.163407594978E+03    0.65608E+01   -0.30676E+01 20872   0.546E+01    0.253E+01
DAV:   9    -0.164064010778E+03   -0.65642E+00   -0.38968E+00 19384   0.138E+01    0.272E+01
DAV:  10    -0.164313382481E+03   -0.24937E+00   -0.67308E-01 19912   0.822E+00    0.664E+00
DAV:  11    -0.164206137853E+03    0.10724E+00   -0.50046E-01 19424   0.127E+01    0.573E+00
DAV:  12    -0.164217882137E+03   -0.11744E-01   -0.68088E-02 20112   0.260E+00    0.851E+00
DAV:  13    -0.164252285407E+03   -0.34403E-01   -0.88168E-02 19144   0.251E+00    0.260E+00
DAV:  14    -0.164232417503E+03    0.19868E-01   -0.45711E-02 19336   0.258E+00    0.346E+00
DAV:  15    -0.164234290871E+03   -0.18734E-02   -0.48728E-03 19768   0.855E-01    0.481E-01
DAV:  16    -0.164233940363E+03    0.35051E-03   -0.70732E-04 19680   0.299E-01    0.230E-01
DAV:  17    -0.164233888588E+03    0.51774E-04   -0.38731E-04 18888   0.172E-01    0.380E-01
DAV:  18    -0.164233901374E+03   -0.12785E-04   -0.40783E-05 17816   0.744E-02    0.984E-02
DAV:  19    -0.164233899275E+03    0.20986E-05   -0.13546E-05 11392   0.377E-02
   1 F= -.16423390E+03 E0= -.16423390E+03  d E =-.335207E-23  mag=     6.0000
  in kB      38.67886    38.68808    38.69510     0.00000     0.00000     0.06867
  external pressure =       38.69 kB  Pullay stress =        0.00 kB
